# Local structure and the atoms' vibrations: KLuBr4, polymorph S8

The nominal charges in KLuBr4 are K +1, Lu +3 and Br -1.

Local structure and the atoms' vibrations of polymorph S8: near contacts, from the learned potential's harmonic phonons
| Pair | Contacts in the primitive cell | Mean length (Å) | Static variance (Å²) | Thermal σ² at 20 K (Å²) | At 300 K | Range of lengths (Å) | Range of σ² at 300 K |
| --- | --- | --- | --- | --- | --- | --- | --- |
| K–Br | 34 | 3.311 | 0.0061 | 0.0067 | 0.0337 | 3.177 to 3.477 | 0.0199 to 0.0586 |
| Lu–Br | 36 | 2.739 | 0.0038 | 0.0020 | 0.0059 | 2.646 to 2.821 | 0.0042 to 0.0079 |

The atoms' vibrations in S8, where β is the reduced partition function ratio for a nominal isotope one unit heavier than the element's mean mass
| Element | Kinetic energy at 300 K (meV) | Mean force constant (N/m) | 1000 ln β per mass unit at 300 K | At 600 K |
| --- | --- | --- | --- | --- |
| K | 39.55 | 24 | 0.75 | 0.19 |
| Br | 39.74 | 61 | 0.46 | 0.12 |
| Lu | 39.89 | 157 | 0.25 | 0.06 |

Limits and warnings
The motion is harmonic, so the peaks are symmetric. These values have no error bar of their own.
With the force constants interpolated between the supercell's own wave vectors, S8 has imaginary modes down to 0.21i THz, which are left out of any sum that meets them. At q = (3/8, 1/2, −1/4) in the conventional cell's reciprocal axes, interpolation gives 0.21i THz, and a supercell that holds that wave vector gives 0.38 THz. So that mode is an artefact of the interpolation.
In S8 56% of the rms force at 600 K isn't harmonic, so its values at that temperature and above are rough.
For K in S8 52% of the rms force isn't harmonic at 300 K, so that element's motion is rough from there.
No separate long-range electric term is added to the phonons, so the splitting of longitudinal from transverse optical modes is missing at Γ and rough near it.

Wall time and hardware
The phonons, the pair distributions and the neutron spectra together, in the learned potential, for S8 (36 atoms in the cell): 13 s on one H100 and 20 CPU cores, both shared with up to five other calculations.
